# Phonons of NaInS2 in DFT: Na2Li3In2Cu3Ag2Sn4S2O12

Calculated with VASP (r²SCAN+rVV10) and phonopy.

## The displacements

| Run | Atom | Displacement (Å) | Energy above the undisplaced cell (meV) | Restoring force over displacement (eV/Å²) | Electronic steps |
| --- | --- | --- | --- | --- | --- |
| 1 | Na 1 | −0.0037 0.0149 0.0128 | 0.52 | 2.072 | 13 |
| 2 | S 14 | −0.0037 0.0149 0.0128 | 1.37 | 6.600 | 13 |
| 3 | In 40 | −0.0037 0.0149 0.0128 | 1.49 | 7.432 | 15 |
| 4 | S 14 | 0.0037 −0.0149 −0.0128 | 1.31 | 6.478 | 14 |
| 5 | Na 1 | 0.0037 −0.0149 −0.0128 | 0.52 | 2.555 | 15 |
| 6 | In 40 | 0.0037 −0.0149 −0.0128 | 1.53 | 7.446 | 13 |

## The run that the report quotes

```
DAV:   9    -0.593853719879E+03    0.26163E-03   -0.16850E-04  6488   0.291E-01    0.897E-02
DAV:  10    -0.593853736091E+03   -0.16212E-04   -0.69121E-05  6464   0.174E-01    0.338E-02
DAV:  11    -0.593853732373E+03    0.37185E-05   -0.12949E-05  4800   0.352E-02    0.304E-02
DAV:  12    -0.593853734284E+03   -0.19110E-05   -0.17512E-06  3200   0.472E-02    0.276E-02
DAV:  13    -0.593853702532E+03    0.31752E-04   -0.13000E-05  4136   0.803E-02    0.134E-02
DAV:  14    -0.593853697779E+03    0.47527E-05   -0.90854E-06  3800   0.331E-02    0.102E-02
DAV:  15    -0.593853698537E+03   -0.75755E-06   -0.12223E-06  3200   0.161E-02
   1 F= -.59385370E+03 E0= -.59385370E+03  d E =-.222373E-14
```

```
  FREE ENERGIE OF THE ION-ELECTRON SYSTEM (eV)
  ---------------------------------------------------
  free  energy   TOTEN  =      -593.85369854 eV

  energy  without entropy=     -593.85369854  energy(sigma->0) =     -593.85369854
 POSITION                                       TOTAL-FORCE (eV/Angst)
 -----------------------------------------------------------------------------------
     -3.80441      6.58942     -9.85458        -0.004631     -0.009552     -0.004690
      0.00000      4.39295     -3.28486        -0.011730     -0.004047      0.000317
     -3.80441      4.39295     -3.28486        -0.004541      0.005096      0.002144
     -1.90220      9.88414     -9.85458        -0.002038      0.007342     -0.005834
     -3.80441     10.98237     -3.28486         0.012252      0.003939      0.007116
     -0.00000      8.78590      3.28486         0.005458      0.006741      0.007447
     -3.80441      8.78590      3.28486        -0.006335      0.002424      0.004569
      0.00000      6.58942     -9.85458         0.006905     -0.006436     -0.003167
     -1.90220      7.68766     -3.28486         0.000821      0.004632      0.007103
     -5.70661      7.68766     -3.28486         0.003762      0.012450      0.003954
     -1.90220      5.49119      3.28486         0.001723     -0.004823      0.006423
      0.00000     10.98237     -3.28486         0.002512     -0.007258      0.004024
      1.90220      7.68766     -3.28486        -0.005118     -0.007645      0.002475
     -1.90220      7.68766     -8.03256        -0.002546      0.012318      0.003159
      1.90220      5.49119     -1.46283         0.003061      0.000090      0.006973
     -1.90220      5.49119     -1.46283         0.000317     -0.000300      0.002069
     -5.70661      5.49119     -1.46283        -0.000472     -0.001973      0.001583
     -1.90220     12.08061     -1.46283        -0.018328      0.018547      0.034223
     -3.80441      4.39295     -8.03256         0.009474      0.015992      0.027853
     -0.00000      2.19648     -1.46283        -0.004288      0.001312      0.006250
      1.90220      7.68766     -8.03256        -0.003099      0.002878      0.008208
     -0.00000      8.78590     -1.46283         0.003131     -0.005149      0.003270
     -3.80441      8.78590     -1.46283        -0.000342     -0.006946      0.001509
     -7.60881      8.78590     -1.46283        -0.000504     -0.002753      0.003556
      1.90220     12.08061     -1.46283         0.005511      0.000630      0.004325
     -3.80441     10.98237     -8.03256         0.000644     -0.002170      0.003249
     -3.80440     13.17885     -5.10689         0.000345     -0.000225     -0.004728
      0.00000     10.98237      1.46283         0.002837      0.000565      0.000168
     -1.90220      3.29471     -5.10689        -0.002924      0.012319     -0.003320
     -5.70661      3.29471     -5.10689        -0.003082      0.002569      0.001351
     -1.90220      9.88414     -5.10689        -0.000279     -0.006876     -0.005568
     -5.70661      9.88414     -5.10689         0.003077     -0.004953     -0.003702
     -1.90220      7.68766      1.46283         0.000734     -0.002206     -0.003409
     -5.70661      7.68766      1.46283        -0.000381     -0.002240     -0.004950
      0.00000      6.58942     -5.10689         0.010490      0.016601      0.021643
     -3.80440      6.58942     -5.10689        -0.021650      0.019823      0.029996
      0.00000      4.39295      1.46283         0.005767      0.000500     -0.002403
      1.90220      9.88414     -5.10689        -0.000256     -0.002691     -0.003451
      3.80441      6.58942     -5.10689        -0.004306      0.001448     -0.000856
     -1.90590      5.50613     -6.55695         0.029855     -0.121976     -0.081421
     -5.70661      5.49119     -6.56972        -0.005081     -0.018386     -0.019868
     -1.90220      3.29471     -0.00000        -0.000765     -0.002350     -0.004138
     -0.00000      8.78590     -6.56972         0.009933      0.012908     -0.006895
     -1.90220      9.88414      0.00000        -0.007212      0.023136     -0.007162
     -5.70661      9.88414     -0.00000         0.008617      0.013684     -0.004302
      0.00000      0.00000      0.00000         0.001683     -0.003242     -0.004221
      1.90220      5.49119     -6.56972        -0.005678     -0.017176     -0.021849
      0.00000      6.58942      0.00000        -0.004010      0.003889     -0.002618
     -3.80441      6.58942     -0.00000        -0.000930      0.005043      0.000040
     -1.90220     12.08061     -6.56972         0.000234      0.006389      0.000697
      1.90220      9.88414     -0.00000        -0.002313      0.005979     -0.000410
     -3.80441      8.78590     -6.56972        -0.006304      0.022130     -0.006735
 -----------------------------------------------------------------------------------
    total drift:                                0.001476     -0.001890     -0.001166
```

## Frequencies at the wave vectors that the supercell holds, in THz

(−0.231, −0.077, −0.154): 2.06 2.36 3.31 3.75 4.78 5.40 5.51 6.49 6.66 7.46 8.59 8.90

(0.154, 0.385, −0.231): 2.42 2.96 3.87 4.28 4.81 5.43 5.99 6.52 7.38 7.70 8.44 8.66

Further known sources of error: the phonons' missing dipole–dipole term.
